# Excerpts of the DFT runs: ScTl8FeBr12Cl2

Calculated with VASP (r²SCAN+rVV10).

The nominal charges in ScTl8FeBr12Cl2 are Sc +3, Tl +1, Fe +3, Br -1 and Cl -1.

VASP, the last line of OSZICAR for every state that had DFT:
polymorph F1, state F1-1, 48 atoms: 1 F= -.12907607E+04 E0= -.12907607E+04  d E =-.500040E-18  mag=    10.0000
    E0 / atoms = -1290.76070 / 48 = -26.89085 eV
polymorph F1, state F1-131, 48 atoms: 1 F= -.12906756E+04 E0= -.12906756E+04  d E =-.131598E-37  mag=    10.0000
    E0 / atoms = -1290.67560 / 48 = -26.88908 eV
polymorph F2, state F2-1, 48 atoms: 1 F= -.12906280E+04 E0= -.12906280E+04  d E =-.139193-108  mag=    10.0000
    E0 / atoms = -1290.62800 / 48 = -26.88808 eV
polymorph F1, state F1-833, 48 atoms: 1 F= -.12906016E+04 E0= -.12906016E+04  d E =-.119406E-35  mag=    10.0000
    E0 / atoms = -1290.60160 / 48 = -26.88753 eV
polymorph S1031, state S812, 24 atoms: 1 F= -.64525927E+03 E0= -.64525927E+03  d E =-.203394-120  mag=     5.0000
    E0 / atoms = -645.25927 / 24 = -26.88580 eV
polymorph F2, state F2-121, 48 atoms: 1 F= -.12905085E+04 E0= -.12905085E+04  d E =-.587542E-74  mag=    10.0000
    E0 / atoms = -1290.50850 / 48 = -26.88559 eV
polymorph F1, state F1-1970, 48 atoms: 1 F= -.12905004E+04 E0= -.12905004E+04  d E =-.237535E-22  mag=    10.0000
    E0 / atoms = -1290.50040 / 48 = -26.88542 eV
polymorph F3, state F3-1, 48 atoms: 1 F= -.12904807E+04 E0= -.12904807E+04  d E =-.810139E-12  mag=     9.9999
    E0 / atoms = -1290.48070 / 48 = -26.88501 eV
polymorph S921, state S921, 24 atoms: 1 F= -.64523996E+03 E0= -.64523996E+03  d E =-.388619E-99  mag=     5.0000
    E0 / atoms = -645.23996 / 24 = -26.88500 eV
polymorph S721, state S721, 24 atoms: 1 F= -.64523589E+03 E0= -.64523589E+03  d E =-.143302E-78  mag=     5.0000
    E0 / atoms = -645.23589 / 24 = -26.88483 eV
polymorph S1031, state S985, 48 atoms: 1 F= -.12904681E+04 E0= -.12904681E+04  d E =-.326570E-18  mag=    10.0000
    E0 / atoms = -1290.46810 / 48 = -26.88475 eV
polymorph S1031, state S1031, 48 atoms: 1 F= -.12904308E+04 E0= -.12904308E+04  d E =-.176918E-28  mag=     9.9999
    E0 / atoms = -1290.43080 / 48 = -26.88398 eV
polymorph S703, state S703, 48 atoms: 1 F= -.12904218E+04 E0= -.12904218E+04  d E =-.103096E-14  mag=    10.0000
    E0 / atoms = -1290.42180 / 48 = -26.88379 eV
polymorph F3, state F3-166, 48 atoms: 1 F= -.12904118E+04 E0= -.12904118E+04  d E =-.425670E-20  mag=     9.9999
    E0 / atoms = -1290.41180 / 48 = -26.88358 eV
polymorph F2, state F2-580, 48 atoms: 1 F= -.12904111E+04 E0= -.12904111E+04  d E =-.121978E-88  mag=    10.0000
    E0 / atoms = -1290.41110 / 48 = -26.88356 eV
polymorph F1, state F1-SQS, 48 atoms: 1 F= -.12904017E+04 E0= -.12904017E+04  d E =-.191367E-22  mag=    10.0000
    E0 / atoms = -1290.40170 / 48 = -26.88337 eV
polymorph S721, state S928, 24 atoms: 1 F= -.64518785E+03 E0= -.64518785E+03  d E =-.224431E-72  mag=     5.0000
    E0 / atoms = -645.18785 / 24 = -26.88283 eV
polymorph S940, state S940, 24 atoms: 1 F= -.64518335E+03 E0= -.64518335E+03  d E =-.388327E-90  mag=     5.0000
    E0 / atoms = -645.18335 / 24 = -26.88264 eV
polymorph F3, state F3-642, 48 atoms: 1 F= -.12903047E+04 E0= -.12903047E+04  d E =-.310641E-15  mag=     9.9999
    E0 / atoms = -1290.30470 / 48 = -26.88135 eV
polymorph F2, state F2-1089, 48 atoms: 1 F= -.12902833E+04 E0= -.12902833E+04  d E =-.808070E-13  mag=    10.0000
    E0 / atoms = -1290.28330 / 48 = -26.88090 eV
polymorph S1024, state S1024, 24 atoms: 1 F= -.64513420E+03 E0= -.64513420E+03  d E =-.338129-102  mag=     5.0000
    E0 / atoms = -645.13420 / 24 = -26.88059 eV
polymorph F3, state F3-929, 48 atoms: 1 F= -.12902519E+04 E0= -.12902519E+04  d E =-.250492-111  mag=     9.9999
    E0 / atoms = -1290.25190 / 48 = -26.88025 eV
polymorph S703, state S1120, 48 atoms: 1 F= -.12902453E+04 E0= -.12902453E+04  d E =-.378595-103  mag=    10.0000
    E0 / atoms = -1290.24530 / 48 = -26.88011 eV
polymorph S1217, state S1217, 24 atoms: 1 F= -.64510541E+03 E0= -.64510541E+03  d E =-.206165E-87  mag=     5.0000
    E0 / atoms = -645.10541 / 24 = -26.87939 eV
polymorph S1085, state S1375, 48 atoms: 1 F= -.12902032E+04 E0= -.12902032E+04  d E =-.921622-108  mag=    10.0000
    E0 / atoms = -1290.20320 / 48 = -26.87923 eV
polymorph S1852, state S1852, 24 atoms: 1 F= -.64504607E+03 E0= -.64504607E+03  d E =-.160876E-44  mag=     5.0000
    E0 / atoms = -645.04607 / 24 = -26.87692 eV
polymorph S1900, state S1900, 48 atoms: 1 F= -.12896912E+04 E0= -.12896912E+04  d E =-.408373E-86  mag=    10.0000
    E0 / atoms = -1289.69120 / 48 = -26.86857 eV
polymorph S1932, state S1932, 24 atoms: 1 F= -.64471715E+03 E0= -.64471715E+03  d E =-.602351E-17  mag=     5.0000
    E0 / atoms = -644.71715 / 24 = -26.86321 eV
polymorph F4, state F4-1, 48 atoms: 1 F= -.12884433E+04 E0= -.12884433E+04  d E =-.107228E-36  mag=    10.0000
    E0 / atoms = -1288.44330 / 48 = -26.84257 eV
polymorph F4, state F4-2, 24 atoms: 1 F= -.64404077E+03 E0= -.64404077E+03  d E =-.228241E-43  mag=     5.0000
    E0 / atoms = -644.04077 / 24 = -26.83503 eV
The same for the competing phases that are in no reaction up to 1200 K:
Br2Fe (a lone molecule), 3 atoms: 1 F= -.41391760E+02 E0= -.41391760E+02  d E =-.978069E-12  mag=     4.0000
    E0 / atoms = -41.39176 / 3 = -13.79725 eV
Cl3Sc (a lone molecule), 4 atoms: 1 F= -.38130571E+02 E0= -.38130571E+02  d E =-.776414E-14
    E0 / atoms = -38.13057 / 4 = -9.53264 eV
Br3Sc (a lone molecule), 4 atoms: 1 F= -.58074127E+02 E0= -.58074127E+02  d E =-.228750E-44
    E0 / atoms = -58.07413 / 4 = -14.51853 eV

VASP's OSZICAR for state F1-131:
       N       E                     dE             d eps       ncg     rms          rms(c)
DAV:   1     0.897539724642E+04    0.89754E+04   -0.22706E+05 10260   0.206E+03
DAV:   2     0.788885536512E+03   -0.81865E+04   -0.79182E+04 13005   0.837E+02
DAV:   3    -0.104171753124E+04   -0.18306E+04   -0.17069E+04 18885   0.530E+02
DAV:   4    -0.140463172059E+04   -0.36291E+03   -0.35064E+03 19200   0.213E+02
DAV:   5    -0.144150095634E+04   -0.36869E+02   -0.36233E+02 19200   0.780E+01
DAV:   6    -0.144511783966E+04   -0.36169E+01   -0.35635E+01 19080   0.226E+01    0.355E+01
DAV:   7    -0.129482755310E+04    0.15029E+03   -0.12662E+02 15495   0.911E+01    0.136E+01
DAV:   8    -0.129187868869E+04    0.29489E+01   -0.16519E+01 19170   0.326E+01    0.126E+01
DAV:   9    -0.129117515939E+04    0.70353E+00   -0.33211E+00 17445   0.837E+00    0.108E+01
DAV:  10    -0.129046749765E+04    0.70766E+00   -0.40906E+00 15795   0.127E+01    0.591E+00
DAV:  11    -0.129064937897E+04   -0.18188E+00   -0.10936E+00 16740   0.895E+00    0.358E+00
DAV:  12    -0.129064639831E+04    0.29807E-02   -0.22850E-01 18480   0.577E+00    0.191E+00
DAV:  13    -0.129066909878E+04   -0.22700E-01   -0.52024E-02 17010   0.105E+00    0.892E-01
DAV:  14    -0.129067120228E+04   -0.21035E-02   -0.16507E-02 17565   0.139E+00    0.531E-01
DAV:  15    -0.129067485351E+04   -0.36512E-02   -0.15037E-02 17580   0.696E-01    0.208E-01
DAV:  16    -0.129067535606E+04   -0.50255E-03   -0.34366E-03 16245   0.388E-01    0.106E-01
DAV:  17    -0.129067545235E+04   -0.96288E-04   -0.46355E-04 16545   0.161E-01    0.750E-02
DAV:  18    -0.129067553090E+04   -0.78547E-04   -0.47640E-04 15255   0.171E-01    0.525E-02
DAV:  19    -0.129067558262E+04   -0.51720E-04   -0.12840E-04 13095   0.115E-01    0.222E-02
DAV:  20    -0.129067562161E+04   -0.38990E-04   -0.52090E-05  9600   0.618E-02    0.129E-02
DAV:  21    -0.129067562801E+04   -0.64054E-05   -0.36370E-05  8655   0.419E-02
   1 F= -.12906756E+04 E0= -.12906756E+04  d E =-.131598E-37  mag=    10.0000

VASP's OUTCAR for state F1-131, positions and forces, with the atoms in the order Cl Cl Cl Cl Sc Sc Fe Fe Br Br Br Br Br Br Br Br Br Br Br Br Br Br Br Br Br Br Br Br Br Br Br Br Tl Tl Tl Tl Tl Tl Tl Tl Tl Tl Tl Tl Tl Tl Tl Tl:
 POSITION                                       TOTAL-FORCE (eV/Angst)
 -----------------------------------------------------------------------------------
      6.84535     11.18113      9.25844        -0.001706     -0.007566     -0.010741
      6.21136      9.45791      6.33054         0.008665      0.002936     -0.000532
      3.10895     10.71851      8.99179         0.013469      0.008372      0.007001
      2.46610      8.48174      6.14501         0.007740     -0.007634     -0.006337
      1.22846      9.92345      0.46468         0.008716      0.006352      0.002182
      1.14247      9.93194      7.66884        -0.016058      0.009164      0.000621
      5.72512      3.38889      8.32196        -0.004521     -0.001602      0.000843
      5.69005      3.35073     15.54382         0.006082     -0.012487      0.005126
      3.23075     10.74025     14.81154         0.003463      0.013587     -0.001743
      0.01541      2.09857      6.67901         0.001352      0.006223      0.012004
      6.81980     11.20243     14.53123         0.000292     -0.015749      0.012618
      3.69884      2.58458      7.00081        -0.002906     -0.013699     -0.004165
      5.94661      5.45003      6.78703        -0.006341      0.001452      0.010987
      1.57525     12.05227      6.10034        -0.017416      0.007565      0.004931
      1.71847     12.04447      1.99967        -0.017304      0.003479     -0.008417
      5.95190      5.43874      1.29307        -0.003072      0.014391     -0.000903
      0.98041      7.77276     14.65251         0.005681      0.012460      0.017128
      5.24498      1.28054     14.04299         0.006379     -0.032322     -0.003855
      5.31228      1.30119      9.84994         0.012644     -0.012667     -0.015418
      0.92248      7.79813      9.28166         0.002904      0.009005     -0.017643
      6.17253      9.49422      1.88939         0.008771     -0.003826      0.001748
      3.74780      2.56133      1.12914        -0.030703     -0.023942      0.025433
      4.32302      4.82439     14.00364        -0.021559      0.013901     -0.016193
      0.69507      3.81955      9.70347        -0.009121      0.005010      0.001759
      0.06638      2.11556      1.41364         0.016867     -0.004422      0.004525
      2.59824      8.35435      2.10476        -0.000217      0.010722     -0.005506
      0.64276      3.77523     14.16379         0.011387      0.011850     -0.015590
      4.37141      4.86424      9.89618        -0.005520     -0.006554     -0.010734
      1.84336     12.96180     11.90636         0.002505     -0.000913     -0.002173
      4.77803      8.63703     11.89881         0.009297      0.008919      0.000785
      5.05731      0.28253      4.08769         0.005498     -0.002939      0.005334
      2.08039      4.69045      4.07099        -0.006942     -0.004862      0.001613
      2.15541      5.38149      7.22384         0.006555      0.001791     -0.008821
      5.02174     12.70204      7.12071        -0.003280      0.003980      0.006464
      5.06328     12.75319      1.04786        -0.001673      0.013569     -0.009467
      2.11159      5.29178      0.89327         0.007600      0.001530      0.004001
      4.78309      7.93400     15.09741        -0.007987     -0.001900     -0.005912
      1.82486      0.57541     14.93704         0.004260     -0.008210      0.008476
      1.78375      0.55910      8.93513         0.002096     -0.007758     -0.005243
      4.71556      8.02700      8.73767        -0.006543     -0.002431      0.008413
      1.98568      1.41500      4.06095        -0.000128     -0.005739     -0.001226
      0.19306      7.31502      4.14144         0.000654      0.001282      0.001233
      4.97582     11.91239     11.82638         0.002272      0.009026      0.001845
      6.68132      5.99281     11.93086         0.003378      0.000979      0.004451
      3.81976     10.54222      4.17480         0.004038     -0.000824      0.000311
      5.39323      3.49960      4.03947         0.002389      0.007674     -0.004841
      3.12663      2.67344     11.92599         0.000360      0.000073      0.003963
      1.53341      9.78105     11.93071        -0.002319     -0.007245      0.001666
 -----------------------------------------------------------------------------------
    total drift:                               -0.003063     -0.000460     -0.013243
